# A search for the first reaction for S1: GdTlSnS4

Its self-consistent runs, the preliminary ones and those for corrections included. Energies and band edges depend on the cutoff and k-points, and different programs and functionals share no zero
| Program | Functional | Cutoff (eV) | Cell | Å³/atom | k-points | Energy (eV) | Pressure (GPa) | Largest force (eV/Å) |
| --- | --- | --- | --- | --- | --- | --- | --- | --- |
| VASP | r2scan+rvv10 (spin) | 500 | Sn1S2 | 24.405 | 12 | −41.48978 |  | 0.0023 |
| VASP | r2scan+rvv10 | 600 | Sn1S2 | 23.222 | 12 | −41.50571 | −0.036 | 0.0010 |
| VASP | r2scan+rvv10 | 600 | Sn1S2 | 23.222 | 40 | −41.52366 | −0.042 | 0.0206 |
| VASP | r2scan+rvv10 (spin) | 500 | Gd1Tl1S2 | 26.816 | 8 | −115.31315 |  | 0.0099 |
| VASP | r2scan+rvv10 (spin) | 600 | Gd1Tl1S2 | 26.364 | 8 | −115.31267 | 0.009 | 0.0003 |
| VASP | r2scan+rvv10 (spin) | 500 | Gd2Tl2S4 | 26.364 | 13 | −230.63573 |  | 0.0075 |
| VASP | r2scan+rvv10 (spin) | 500 | Gd1Tl1S2 | 26.364 | 10 | −115.31484 |  | 0.0019 |
| VASP | r2scan+rvv10 (spin) | 500 | Gd1Tl1S2 | 26.364 | 8 | −115.31919 |  | 0.0108 |
| VASP | r2scan+rvv10 (spin) | 500 | Gd2Tl2S4 | 26.364 | 5 | −230.63756 |  | 0.0075 |
| VASP | r2scan+rvv10 (spin) | 500 | Gd1Tl1S2 | 26.364 | 10 | −115.31837 |  | 0.0066 |
| VASP | r2scan+rvv10 (spin) | 500 | Gd2Tl2S4 | 26.364 | 21 | −230.63597 |  | 0.0062 |
| VASP | r2scan+rvv10 (spin) | 500 | Gd1Tl1S2 | 26.364 | 20 | −115.31458 |  | 0.0015 |
| VASP | r2scan+rvv10 (spin) | 600 | Gd1Tl1S2 | 26.364 | 32 | −115.33182 | −0.057 | 0.0052 |
| VASP | r2scan+rvv10 (spin) | 500 | Sn8S12 | 24.824 | 6 | −298.78657 |  | 0.0761 |
| VASP | r2scan+rvv10 | 600 | Sn8S12 | 23.795 | 5 | −298.92117 | −0.024 | 0.0138 |
| VASP | r2scan+rvv10 | 600 | Sn8S12 | 23.795 | 16 | −298.89820 | 0.014 | 0.0191 |
| VASP | r2scan+rvv10 (spin) | 500 | Ag8Sn1 | 18.062 | 9 | −174.03635 |  | 0.0330 |
| VASP | r2scan+rvv10 | 600 | Ag8Sn1 | 17.668 | 9 | −174.22483 | −0.079 | 0.0018 |
| VASP | r2scan+rvv10 (spin) | 500 | Ag8Sn1 | 17.668 | 26 | −174.22494 |  | 0.0300 |
| VASP | r2scan+rvv10 | 500 | Ag8Sn1 | 17.668 | 26 | −174.22494 |  | 0.0301 |
| VASP | r2scan+rvv10 | 600 | Ag8Sn1 | 17.668 | 42 | −174.33642 | −0.178 | 0.0246 |
| VASP | r2scan+rvv10 (spin) | 500 | Sn4S4 | 25.515 | 10 | −132.72158 |  | 0.0252 |
| VASP | r2scan+rvv10 | 600 | Sn4S4 | 24.642 | 8 | −132.74426 | 0.032 | 0.0032 |
| VASP | r2scan+rvv10 | 600 | Sn4S4 | 24.642 | 27 | −132.76721 | 0.040 | 0.0613 |
| VASP | r2scan+rvv10 (spin) | 500 | Tl8Sn4S12 | 26.980 | 5 | −624.44091 |  | 0.1107 |
| VASP | r2scan+rvv10 | 600 | Tl8Sn4S12 | 26.089 | 4 | −624.52398 | 0.062 | 0.0196 |
| VASP | r2scan+rvv10 | 600 | Tl8Sn4S12 | 26.089 | 15 | −624.54278 | 0.093 | 0.0226 |
| VASP | r2scan+rvv10 (spin) | 500 | Gd6Ag2Sn2S14 | 22.053 | 4 | −476.40900 |  | 0.0819 |
| VASP | r2scan+rvv10 (spin) | 600 | Gd6Ag2Sn2S14 | 21.641 | 4 | −476.55023 | −0.030 | 0.0125 |
| VASP | r2scan+rvv10 (spin) | 500 | Gd6Ag2Sn2S14 | 21.641 | 4 | −476.44792 |  | 0.0127 |
| VASP | r2scan+rvv10 (spin) | 500 | Gd6Ag2Sn2S14 | 21.641 | 4 | −476.44755 |  | 0.0139 |
| VASP | r2scan+rvv10 (spin) | 500 | Gd6Ag2Sn2S14 | 21.641 | 8 | −476.44893 |  | 0.0133 |
| VASP | r2scan+rvv10 (spin) | 600 | Gd6Ag2Sn2S14 | 21.641 | 15 | −476.55678 | −0.002 | 0.0163 |
